# A search for the first reaction for F1-1: SrNb5Pt3

Its self-consistent runs, the preliminary ones and those for corrections included. Energies and band edges depend on the cutoff and k-points, and different programs and functionals share no zero
| Program | Functional | Cutoff (eV) | Cell | Å³/atom | k-points | Energy (eV) | Pressure (GPa) | Largest force (eV/Å) |
| --- | --- | --- | --- | --- | --- | --- | --- | --- |
| VASP | r2scan+rvv10 (spin) | 500 | Nb6Pt2 | 17.284 | 6 | −261.27326 |  | 0.0000 |
| VASP | r2scan+rvv10 | 600 | Nb6Pt2 | 17.170 | 8 | −261.38094 | 0.097 | 0.0000 |
| VASP | r2scan+rvv10 (spin) | 500 | Nb6Pt2 | 17.170 | 19 | −261.22755 |  | 0.0000 |
| VASP | r2scan+rvv10 | 500 | Nb6Pt2 | 17.170 | 19 | −261.22755 |  | 0.0000 |
| VASP | r2scan+rvv10 | 600 | Nb6Pt2 | 17.170 | 28 | −261.33000 | 0.019 | 0.0000 |
| VASP | r2scan+rvv10 (spin) | 500 | Nb1Pt1 | 16.239 | 24 | −78.33427 |  | 0.0000 |
| VASP | r2scan+rvv10 | 600 | Nb1Pt1 | 16.021 | 72 | −78.41189 | 0.165 | 0.0000 |
| VASP | r2scan+rvv10 (spin) | 500 | Nb1Pt1 | 16.021 | 126 | −78.39079 |  | 0.0000 |
| VASP | r2scan+rvv10 | 500 | Nb1Pt1 | 16.021 | 126 | −78.39079 |  | 0.0000 |
| VASP | r2scan+rvv10 | 600 | Nb1Pt1 | 16.021 | 312 | −78.41204 | 0.309 | 0.0000 |
| VASP | r2scan+rvv10 (spin) | 500 | Sr9Pt6 | 29.553 | 4 | −493.88425 |  | 0.1117 |
| VASP | r2scan+rvv10 | 600 | Sr9Pt6 | 29.251 | 6 | −494.07357 | −0.004 | 0.0095 |
| VASP | r2scan+rvv10 (spin) | 500 | Sr9Pt6 | 29.251 | 14 | −494.00170 |  | 0.0333 |
| VASP | r2scan+rvv10 | 500 | Sr9Pt6 | 29.251 | 14 | −494.00170 |  | 0.0327 |
| VASP | r2scan+rvv10 | 600 | Sr9Pt6 | 29.251 | 23 | −494.04444 | −0.077 | 0.0365 |
| VASP | r2scan+rvv10 (spin) | 500 | Nb6N3 | 13.517 | 13 | −192.47466 |  | 0.0499 |
| VASP | r2scan+rvv10 | 600 | Nb6N3 | 13.400 | 14 | −192.51922 | −0.052 | 0.0111 |
| VASP | r2scan+rvv10 (spin) | 500 | Nb6N3 | 13.400 | 37 | −192.38409 |  | 0.0335 |
| VASP | r2scan+rvv10 | 500 | Nb6N3 | 13.400 | 37 | −192.38409 |  | 0.0338 |
| VASP | r2scan+rvv10 | 600 | Nb6N3 | 13.400 | 65 | −192.47614 | 0.125 | 0.0393 |
| VASP | r2scan+rvv10 (spin) | 500 | Sr2Pt2 | 27.781 | 12 | −144.58186 |  | 0.0000 |
| VASP | r2scan+rvv10 | 600 | Sr2Pt2 | 27.091 | 15 | −144.62365 | 0.020 | 0.0000 |
| VASP | r2scan+rvv10 (spin) | 500 | Sr2Pt2 | 27.091 | 32 | −144.64030 |  | 0.0000 |
| VASP | r2scan+rvv10 | 500 | Sr2Pt2 | 27.091 | 32 | −144.64031 |  | 0.0000 |
| VASP | r2scan+rvv10 | 600 | Sr2Pt2 | 27.091 | 96 | −144.65032 | −0.234 | 0.0000 |
| VASP | r2scan+rvv10 | 600 | Sr2Pt2 | 27.122 | 96 | −144.66160 | 0.014 | 0.0000 |
| VASP | r2scan+rvv10 (spin) | 500 | Nb20Pt10 | 17.043 | 6 | −1045.01564 |  | 0.1925 |
| VASP | r2scan+rvv10 | 600 | Nb20Pt10 | 16.871 | 8 | −1045.37126 | −0.034 | 0.0047 |
| VASP | r2scan+rvv10 (spin) | 500 | Nb20Pt10 | 16.871 | 12 | −1044.99186 |  | 0.0403 |
| VASP | r2scan+rvv10 | 500 | Nb20Pt10 | 16.871 | 12 | −1044.99196 |  | 0.0407 |
| VASP | r2scan+rvv10 | 600 | Nb20Pt10 | 16.871 | 18 | −1045.25847 | 0.081 | 0.0257 |
